# Phonons of F3-1 in DFT: Na4MnSiPt2Pb4CSeF36

Calculated with VASP (r²SCAN+rVV10) and phonopy.

## The displacements

| Run | Atom | Displacement (Å) | Energy above the undisplaced cell (meV) | Restoring force over displacement (eV/Å²) | Electronic steps |
| --- | --- | --- | --- | --- | --- |
| 1 | C 1 | 0.0200 0.0001 −0.0000 | 10.42 | 51.953 | 38 |
| 2 | C 1 | 0.0069 0.0188 0.0000 | 10.69 | 54.038 | 39 |
| 3 | C 1 | 0.0057 0.0002 0.0192 | 10.10 | 50.626 | 41 |
| 4 | F 2 | 0.0200 0.0001 −0.0000 | 1.22 | 5.977 | 38 |
| 5 | F 2 | 0.0069 0.0188 0.0000 | 0.99 | 5.006 | 35 |
| 6 | F 2 | 0.0057 0.0002 0.0192 | 2.00 | 10.258 | 37 |
| 7 | F 3 | 0.0200 0.0001 −0.0000 | 1.58 | 7.780 | 35 |
| 8 | F 3 | 0.0069 0.0188 0.0000 | 3.03 | 14.850 | 38 |
| 9 | F 3 | 0.0057 0.0002 0.0192 | 2.93 | 15.132 | 35 |
| 10 | F 4 | 0.0200 0.0001 −0.0000 | 1.41 | 7.230 | 34 |
| 11 | F 4 | 0.0069 0.0188 0.0000 | 1.10 | 5.280 | 34 |
| 12 | F 4 | 0.0057 0.0002 0.0192 | 2.06 | 10.424 | 33 |
| 13 | F 5 | 0.0200 0.0001 −0.0000 | 1.33 | 6.881 | 36 |
| 14 | F 5 | 0.0069 0.0188 0.0000 | 2.64 | 12.986 | 38 |
| 15 | F 5 | 0.0057 0.0002 0.0192 | 2.70 | 13.260 | 35 |
| 16 | F 6 | 0.0200 0.0001 −0.0000 | 4.69 | 23.694 | 37 |
| 17 | F 6 | 0.0069 0.0188 0.0000 | 2.47 | 11.851 | 37 |
| 18 | F 6 | 0.0057 0.0002 0.0192 | 6.15 | 31.471 | 37 |
| 19 | F 7 | 0.0200 0.0001 −0.0000 | 3.50 | 17.846 | 38 |
| 20 | F 7 | 0.0069 0.0188 0.0000 | 1.51 | 7.639 | 39 |
| 21 | F 7 | 0.0057 0.0002 0.0192 | 1.14 | 5.498 | 39 |
| 22 | F 8 | 0.0200 0.0001 −0.0000 | 5.83 | 29.001 | 38 |
| 23 | F 8 | 0.0069 0.0188 0.0000 | 1.79 | 8.863 | 38 |
| 24 | F 8 | 0.0057 0.0002 0.0192 | 1.65 | 8.614 | 40 |
| 25 | F 9 | 0.0200 0.0001 −0.0000 | 2.99 | 14.941 | 38 |
| 26 | F 9 | 0.0069 0.0188 0.0000 | 1.50 | 7.617 | 33 |
| 27 | F 9 | 0.0057 0.0002 0.0192 | 0.61 | 3.229 | 35 |
| 28 | F 10 | 0.0200 0.0001 −0.0000 | 4.48 | 22.358 | 33 |
| 29 | F 10 | 0.0069 0.0188 0.0000 | 0.59 | 3.042 | 37 |
| 30 | F 10 | 0.0057 0.0002 0.0192 | 1.66 | 8.382 | 38 |
| 31 | F 11 | 0.0200 0.0001 −0.0000 | 2.51 | 12.969 | 35 |
| 32 | F 11 | 0.0069 0.0188 0.0000 | 2.03 | 10.628 | 35 |
| 33 | F 11 | 0.0057 0.0002 0.0192 | 0.54 | 3.207 | 35 |
| 34 | F 12 | 0.0200 0.0001 −0.0000 | 3.86 | 19.058 | 37 |
| 35 | F 12 | 0.0069 0.0188 0.0000 | 1.10 | 5.416 | 37 |
| 36 | F 12 | 0.0057 0.0002 0.0192 | 1.49 | 7.503 | 36 |
| 37 | F 13 | 0.0200 0.0001 −0.0000 | 1.71 | 8.660 | 38 |
| 38 | F 13 | 0.0069 0.0188 0.0000 | 2.13 | 10.747 | 38 |
| 39 | F 13 | 0.0057 0.0002 0.0192 | 2.41 | 11.648 | 38 |
| 40 | F 14 | 0.0200 0.0001 −0.0000 | 0.95 | 4.767 | 39 |
| 41 | F 14 | 0.0069 0.0188 0.0000 | 0.90 | 3.735 | 37 |
| 42 | F 14 | 0.0057 0.0002 0.0192 | 1.48 | 7.727 | 37 |
| 43 | F 15 | 0.0200 0.0001 −0.0000 | 0.62 | 3.058 | 38 |
| 44 | F 15 | 0.0069 0.0188 0.0000 | 0.84 | 4.605 | 36 |
| 45 | F 15 | 0.0057 0.0002 0.0192 | 0.59 | 2.870 | 37 |
| 46 | F 16 | 0.0200 0.0001 −0.0000 | 0.91 | 4.381 | 35 |
| 47 | F 16 | 0.0069 0.0188 0.0000 | 0.45 | 1.950 | 36 |
| 48 | F 16 | 0.0057 0.0002 0.0192 | 0.74 | 3.386 | 37 |
| 49 | F 17 | 0.0200 0.0001 −0.0000 | 0.78 | 3.608 | 39 |
| 50 | F 17 | 0.0069 0.0188 0.0000 | 1.19 | 5.821 | 37 |
| 51 | F 17 | 0.0057 0.0002 0.0192 | 1.56 | 7.963 | 38 |
| 52 | F 18 | 0.0200 0.0001 −0.0000 | 4.21 | 21.214 | 36 |
| 53 | F 18 | 0.0069 0.0188 0.0000 | 1.26 | 6.165 | 5 |
| 54 | F 18 | 0.0057 0.0002 0.0192 | 1.40 | 7.236 | 35 |
| 55 | F 19 | 0.0200 0.0001 −0.0000 | 4.02 | 18.038 | 36 |
| 56 | F 19 | 0.0069 0.0188 0.0000 | 2.73 | 12.401 | 41 |
| 57 | F 19 | 0.0057 0.0002 0.0192 | 1.69 | 8.099 | 32 |
| 58 | F 20 | 0.0200 0.0001 −0.0000 | 3.06 | 16.764 | 37 |
| 59 | F 20 | 0.0069 0.0188 0.0000 | 1.85 | 10.751 | 34 |
| 60 | F 20 | 0.0057 0.0002 0.0192 | 1.31 | 7.244 | 34 |
| 61 | F 21 | 0.0200 0.0001 −0.0000 | 3.96 | 19.885 | 35 |
| 62 | F 21 | 0.0069 0.0188 0.0000 | 1.36 | 6.721 | 37 |
| 63 | F 21 | 0.0057 0.0002 0.0192 | 1.32 | 6.696 | 38 |
| 64 | F 22 | 0.0200 0.0001 −0.0000 | 0.90 | 4.541 | 37 |
| 65 | F 22 | 0.0069 0.0188 0.0000 | 3.37 | 17.314 | 36 |
| 66 | F 22 | 0.0057 0.0002 0.0192 | 0.83 | 4.426 | 37 |
| 67 | F 23 | 0.0200 0.0001 −0.0000 | 1.08 | 5.949 | 38 |
| 68 | F 23 | 0.0069 0.0188 0.0000 | 2.84 | 14.251 | 35 |
| 69 | F 23 | 0.0057 0.0002 0.0192 | 2.16 | 11.054 | 35 |
| 70 | F 24 | 0.0200 0.0001 −0.0000 | 0.50 | 2.856 | 38 |
| 71 | F 24 | 0.0069 0.0188 0.0000 | 2.18 | 10.674 | 36 |
| 72 | F 24 | 0.0057 0.0002 0.0192 | 2.13 | 11.114 | 35 |
| 73 | F 25 | 0.0200 0.0001 −0.0000 | 0.87 | 5.028 | 35 |
| 74 | F 25 | 0.0069 0.0188 0.0000 | 0.84 | 4.467 | 35 |
| 75 | F 25 | 0.0057 0.0002 0.0192 | 3.69 | 19.559 | 35 |
| 76 | F 26 | 0.0200 0.0001 −0.0000 | 0.69 | 3.444 | 35 |
| 77 | F 26 | 0.0069 0.0188 0.0000 | 0.76 | 3.609 | 35 |
| 78 | F 26 | 0.0057 0.0002 0.0192 | 3.25 | 15.696 | 44 |
| 79 | F 27 | 0.0200 0.0001 −0.0000 | 0.71 | 2.945 | 37 |
| 80 | F 27 | 0.0069 0.0188 0.0000 | 2.24 | 11.523 | 35 |
| 81 | F 27 | 0.0057 0.0002 0.0192 | 2.45 | 10.802 | 34 |
| 82 | F 28 | 0.0200 0.0001 −0.0000 | 1.13 | 5.433 | 37 |
| 83 | F 28 | 0.0069 0.0188 0.0000 | 3.32 | 16.369 | 37 |
| 84 | F 28 | 0.0057 0.0002 0.0192 | 2.71 | 13.628 | 38 |
| 85 | F 29 | 0.0200 0.0001 −0.0000 | 0.66 | 3.490 | 37 |
| 86 | F 29 | 0.0069 0.0188 0.0000 | 3.95 | 19.796 | 36 |
| 87 | F 29 | 0.0057 0.0002 0.0192 | 0.79 | 3.909 | 38 |
| 88 | F 30 | 0.0200 0.0001 −0.0000 | 1.12 | 5.653 | 38 |
| 89 | F 30 | 0.0069 0.0188 0.0000 | 2.44 | 12.077 | 37 |
| 90 | F 30 | 0.0057 0.0002 0.0192 | 0.73 | 3.530 | 37 |
| 91 | F 31 | 0.0200 0.0001 −0.0000 | 2.26 | 11.514 | 37 |
| 92 | F 31 | 0.0069 0.0188 0.0000 | 2.99 | 15.823 | 38 |
| 93 | F 31 | 0.0057 0.0002 0.0192 | 4.86 | 24.188 | 34 |
| 94 | F 32 | 0.0200 0.0001 −0.0000 | 1.15 | 5.575 | 34 |
| 95 | F 32 | 0.0069 0.0188 0.0000 | 1.02 | 5.502 | 37 |
| 96 | F 32 | 0.0057 0.0002 0.0192 | 3.74 | 18.038 | 35 |
| 97 | F 33 | 0.0200 0.0001 −0.0000 | 1.94 | 9.310 | 37 |
| 98 | F 33 | 0.0069 0.0188 0.0000 | 7.27 | 35.704 | 37 |
| 99 | F 33 | 0.0057 0.0002 0.0192 | 2.05 | 9.606 | 35 |
| 100 | F 34 | 0.0200 0.0001 −0.0000 | 0.84 | 4.428 | 38 |
| 101 | F 34 | 0.0069 0.0188 0.0000 | 0.62 | 3.537 | 37 |
| 102 | F 34 | 0.0057 0.0002 0.0192 | 3.26 | 16.501 | 32 |
| 103 | F 35 | 0.0200 0.0001 −0.0000 | 1.86 | 9.169 | 36 |
| 104 | F 35 | 0.0069 0.0188 0.0000 | 1.89 | 9.254 | 38 |
| 105 | F 35 | 0.0057 0.0002 0.0192 | 1.06 | 4.994 | 39 |
| 106 | F 36 | 0.0200 0.0001 −0.0000 | 0.88 | 3.949 | 41 |
| 107 | F 36 | 0.0069 0.0188 0.0000 | 4.53 | 22.559 | 42 |
| 108 | F 36 | 0.0057 0.0002 0.0192 | 0.87 | 3.922 | 38 |
| 109 | F 37 | 0.0200 0.0001 −0.0000 | 1.07 | 5.841 | 38 |
| 110 | F 37 | 0.0069 0.0188 0.0000 | 0.78 | 4.604 | 38 |
| 111 | F 37 | 0.0057 0.0002 0.0192 | 1.83 | 9.622 | 37 |
| 112 | Na 38 | 0.0200 0.0001 −0.0000 | 0.52 | 2.436 | 37 |
| 113 | Na 38 | 0.0069 0.0188 0.0000 | 0.48 | 2.316 | 37 |
| 114 | Na 38 | 0.0057 0.0002 0.0192 | 0.53 | 2.726 | 37 |
| 115 | Na 39 | 0.0200 0.0001 −0.0000 | 0.97 | 4.029 | 36 |
| 116 | Na 39 | 0.0069 0.0188 0.0000 | 0.87 | 4.437 | 37 |
| 117 | Na 39 | 0.0057 0.0002 0.0192 | 0.60 | 2.578 | 38 |
| 118 | Na 40 | 0.0200 0.0001 −0.0000 | 0.43 | 2.171 | 37 |
| 119 | Na 40 | 0.0069 0.0188 0.0000 | 0.53 | 2.004 | 38 |
| 120 | Na 40 | 0.0057 0.0002 0.0192 | 0.62 | 2.972 | 36 |
| 121 | Na 41 | 0.0200 0.0001 −0.0000 | 0.86 | 4.590 | 37 |
| 122 | Na 41 | 0.0069 0.0188 0.0000 | 0.86 | 4.823 | 37 |
| 123 | Na 41 | 0.0057 0.0002 0.0192 | 0.91 | 5.190 | 35 |
| 124 | Si 42 | 0.0200 0.0001 −0.0000 | 7.37 | 36.638 | 37 |
| 125 | Si 42 | 0.0069 0.0188 0.0000 | 7.86 | 39.138 | 37 |
| 126 | Si 42 | 0.0057 0.0002 0.0192 | 7.81 | 39.135 | 37 |
| 127 | Mn 43 | 0.0200 0.0001 −0.0000 | 7.38 | 37.542 | 34 |
| 128 | Mn 43 | 0.0069 0.0188 0.0000 | 8.42 | 42.017 | 37 |
| 129 | Mn 43 | 0.0057 0.0002 0.0192 | 8.24 | 41.603 | 38 |
| 130 | Se 44 | 0.0200 0.0001 −0.0000 | 5.96 | 29.129 | 38 |
| 131 | Se 44 | 0.0069 0.0188 0.0000 | 6.18 | 30.831 | 37 |
| 132 | Se 44 | 0.0057 0.0002 0.0192 | 5.99 | 29.015 | 38 |
| 133 | Pt 45 | 0.0200 0.0001 −0.0000 | 9.87 | 49.484 | 36 |
| 134 | Pt 45 | 0.0069 0.0188 0.0000 | 11.04 | 55.062 | 36 |
| 135 | Pt 45 | 0.0057 0.0002 0.0192 | 11.33 | 56.931 | 33 |
| 136 | Pt 46 | 0.0200 0.0001 −0.0000 | 10.50 | 53.090 | 36 |
| 137 | Pt 46 | 0.0069 0.0188 0.0000 | 10.72 | 53.903 | 38 |
| 138 | Pt 46 | 0.0057 0.0002 0.0192 | 10.63 | 53.680 | 39 |
| 139 | Pb 47 | 0.0200 0.0001 −0.0000 | 0.93 | 4.135 | 37 |
| 140 | Pb 47 | 0.0069 0.0188 0.0000 | 1.42 | 6.746 | 35 |
| 141 | Pb 47 | 0.0057 0.0002 0.0192 | 0.90 | 4.597 | 39 |
| 142 | Pb 48 | 0.0200 0.0001 −0.0000 | 1.24 | 6.186 | 37 |
| 143 | Pb 48 | 0.0069 0.0188 0.0000 | 1.54 | 7.867 | 35 |
| 144 | Pb 48 | 0.0057 0.0002 0.0192 | 1.90 | 9.341 | 37 |
| 145 | Pb 49 | 0.0200 0.0001 −0.0000 | 1.41 | 6.716 | 36 |
| 146 | Pb 49 | 0.0069 0.0188 0.0000 | 1.25 | 5.742 | 38 |
| 147 | Pb 49 | 0.0057 0.0002 0.0192 | 1.33 | 6.582 | 39 |
| 148 | Pb 50 | 0.0200 0.0001 −0.0000 | 1.06 | 5.343 | 38 |
| 149 | Pb 50 | 0.0069 0.0188 0.0000 | 1.70 | 8.259 | 34 |
| 150 | Pb 50 | 0.0057 0.0002 0.0192 | 1.22 | 6.296 | 38 |
| 151 | C 1 | −0.0200 −0.0001 0.0000 | 10.12 | 50.781 | 35 |
| 152 | C 1 | −0.0069 −0.0188 −0.0000 | 10.12 | 50.140 | 38 |
| 153 | C 1 | −0.0057 −0.0002 −0.0192 | 10.34 | 51.706 | 38 |
| 154 | F 2 | −0.0200 −0.0001 0.0000 | 1.18 | 6.052 | 38 |
| 155 | F 2 | −0.0069 −0.0188 −0.0000 | 1.00 | 5.028 | 32 |
| 156 | F 2 | −0.0057 −0.0002 −0.0192 | 2.00 | 9.687 | 40 |
| 157 | F 3 | −0.0200 −0.0001 0.0000 | 1.51 | 7.700 | 39 |
| 158 | F 3 | −0.0069 −0.0188 −0.0000 | 2.77 | 14.139 | 35 |
| 159 | F 3 | −0.0057 −0.0002 −0.0192 | 2.94 | 14.264 | 34 |
| 160 | F 4 | −0.0200 −0.0001 0.0000 | 1.47 | 7.191 | 38 |
| 161 | F 4 | −0.0069 −0.0188 −0.0000 | 1.00 | 5.284 | 35 |
| 162 | F 4 | −0.0057 −0.0002 −0.0192 | 2.22 | 11.151 | 40 |
| 163 | F 5 | −0.0200 −0.0001 0.0000 | 1.45 | 7.013 | 33 |
| 164 | F 5 | −0.0069 −0.0188 −0.0000 | 2.67 | 13.627 | 37 |
| 165 | F 5 | −0.0057 −0.0002 −0.0192 | 2.76 | 13.986 | 36 |
| 166 | F 6 | −0.0200 −0.0001 0.0000 | 4.46 | 22.093 | 36 |
| 167 | F 6 | −0.0069 −0.0188 −0.0000 | 2.24 | 11.707 | 38 |
| 168 | F 6 | −0.0057 −0.0002 −0.0192 | 5.80 | 28.337 | 38 |
| 169 | F 7 | −0.0200 −0.0001 0.0000 | 3.38 | 16.698 | 37 |
| 170 | F 7 | −0.0069 −0.0188 −0.0000 | 1.51 | 7.480 | 36 |
| 171 | F 7 | −0.0057 −0.0002 −0.0192 | 1.01 | 5.256 | 38 |
| 172 | F 8 | −0.0200 −0.0001 0.0000 | 6.35 | 31.962 | 37 |
| 173 | F 8 | −0.0069 −0.0188 −0.0000 | 1.76 | 8.918 | 35 |
| 174 | F 8 | −0.0057 −0.0002 −0.0192 | 1.83 | 8.700 | 38 |
| 175 | F 9 | −0.0200 −0.0001 0.0000 | 3.18 | 16.090 | 37 |
| 176 | F 9 | −0.0069 −0.0188 −0.0000 | 1.56 | 7.614 | 37 |
| 177 | F 9 | −0.0057 −0.0002 −0.0192 | 0.68 | 3.334 | 38 |
| 178 | F 10 | −0.0200 −0.0001 0.0000 | 4.07 | 20.516 | 37 |
| 179 | F 10 | −0.0069 −0.0188 −0.0000 | 0.62 | 3.059 | 37 |
| 180 | F 10 | −0.0057 −0.0002 −0.0192 | 1.65 | 8.186 | 37 |
| 181 | F 11 | −0.0200 −0.0001 0.0000 | 2.90 | 14.087 | 37 |
| 182 | F 11 | −0.0069 −0.0188 −0.0000 | 2.40 | 11.572 | 39 |
| 183 | F 11 | −0.0057 −0.0002 −0.0192 | 0.78 | 3.418 | 39 |
| 184 | F 12 | −0.0200 −0.0001 0.0000 | 4.07 | 20.682 | 42 |
| 185 | F 12 | −0.0069 −0.0188 −0.0000 | 1.05 | 5.428 | 38 |
| 186 | F 12 | −0.0057 −0.0002 −0.0192 | 1.51 | 7.520 | 35 |
| 187 | F 13 | −0.0200 −0.0001 0.0000 | 1.75 | 8.721 | 38 |
| 188 | F 13 | −0.0069 −0.0188 −0.0000 | 2.11 | 10.500 | 35 |
| 189 | F 13 | −0.0057 −0.0002 −0.0192 | 2.15 | 11.194 | 38 |
| 190 | F 14 | −0.0200 −0.0001 0.0000 | 0.97 | 4.874 | 38 |
| 191 | F 14 | −0.0069 −0.0188 −0.0000 | 0.60 | 3.770 | 37 |
| 192 | F 14 | −0.0057 −0.0002 −0.0192 | 1.70 | 8.305 | 38 |
| 193 | F 15 | −0.0200 −0.0001 0.0000 | 0.58 | 2.963 | 38 |
| 194 | F 15 | −0.0069 −0.0188 −0.0000 | 1.05 | 4.855 | 37 |
| 195 | F 15 | −0.0057 −0.0002 −0.0192 | 0.55 | 2.864 | 37 |
| 196 | F 16 | −0.0200 −0.0001 0.0000 | 0.77 | 4.102 | 37 |
| 197 | F 16 | −0.0069 −0.0188 −0.0000 | 0.32 | 1.986 | 38 |
| 198 | F 16 | −0.0057 −0.0002 −0.0192 | 0.59 | 3.321 | 39 |
| 199 | F 17 | −0.0200 −0.0001 0.0000 | 0.67 | 3.648 | 39 |
| 200 | F 17 | −0.0069 −0.0188 −0.0000 | 1.18 | 6.063 | 38 |
| 201 | F 17 | −0.0057 −0.0002 −0.0192 | 1.55 | 7.645 | 37 |
| 202 | F 18 | −0.0200 −0.0001 0.0000 | 3.92 | 19.512 | 37 |
| 203 | F 18 | −0.0069 −0.0188 −0.0000 | 1.21 | 6.239 | 37 |
| 204 | F 18 | −0.0057 −0.0002 −0.0192 | 1.42 | 6.996 | 34 |
| 205 | F 19 | −0.0200 −0.0001 0.0000 | 3.54 | 19.753 | 36 |
| 206 | F 19 | −0.0069 −0.0188 −0.0000 | 2.34 | 12.945 | 48 |
| 207 | F 19 | −0.0057 −0.0002 −0.0192 | 1.59 | 8.195 | 36 |
| 208 | F 20 | −0.0200 −0.0001 0.0000 | 3.40 | 15.504 | 35 |
| 209 | F 20 | −0.0069 −0.0188 −0.0000 | 2.29 | 9.994 | 42 |
| 210 | F 20 | −0.0057 −0.0002 −0.0192 | 1.53 | 6.995 | 32 |
| 211 | F 21 | −0.0200 −0.0001 0.0000 | 4.35 | 21.716 | 38 |
| 212 | F 21 | −0.0069 −0.0188 −0.0000 | 1.35 | 6.888 | 34 |
| 213 | F 21 | −0.0057 −0.0002 −0.0192 | 1.35 | 6.704 | 34 |
| 214 | F 22 | −0.0200 −0.0001 0.0000 | 0.90 | 4.497 | 39 |
| 215 | F 22 | −0.0069 −0.0188 −0.0000 | 3.37 | 16.478 | 36 |
| 216 | F 22 | −0.0057 −0.0002 −0.0192 | 0.94 | 4.492 | 37 |
| 217 | F 23 | −0.0200 −0.0001 0.0000 | 1.30 | 5.943 | 36 |
| 218 | F 23 | −0.0069 −0.0188 −0.0000 | 2.72 | 13.667 | 37 |
| 219 | F 23 | −0.0057 −0.0002 −0.0192 | 2.36 | 11.521 | 38 |
| 220 | F 24 | −0.0200 −0.0001 0.0000 | 0.64 | 2.854 | 38 |
| 221 | F 24 | −0.0069 −0.0188 −0.0000 | 2.20 | 11.303 | 37 |
| 222 | F 24 | −0.0057 −0.0002 −0.0192 | 2.23 | 10.689 | 38 |
| 223 | F 25 | −0.0200 −0.0001 0.0000 | 1.17 | 5.197 | 34 |
| 224 | F 25 | −0.0069 −0.0188 −0.0000 | 0.94 | 4.476 | 36 |
| 225 | F 25 | −0.0057 −0.0002 −0.0192 | 3.76 | 17.874 | 37 |
| 226 | F 26 | −0.0200 −0.0001 0.0000 | 0.68 | 3.456 | 33 |
| 227 | F 26 | −0.0069 −0.0188 −0.0000 | 0.67 | 3.556 | 33 |
| 228 | F 26 | −0.0057 −0.0002 −0.0192 | 3.27 | 16.884 | 40 |
| 229 | F 27 | −0.0200 −0.0001 0.0000 | 0.47 | 2.910 | 39 |
| 230 | F 27 | −0.0069 −0.0188 −0.0000 | 2.27 | 10.889 | 36 |
| 231 | F 27 | −0.0057 −0.0002 −0.0192 | 2.02 | 11.474 | 34 |
| 232 | F 28 | −0.0200 −0.0001 0.0000 | 1.03 | 5.388 | 35 |
| 233 | F 28 | −0.0069 −0.0188 −0.0000 | 3.37 | 17.109 | 38 |
| 234 | F 28 | −0.0057 −0.0002 −0.0192 | 2.62 | 12.965 | 38 |
| 235 | F 29 | −0.0200 −0.0001 0.0000 | 0.73 | 3.487 | 38 |
| 236 | F 29 | −0.0069 −0.0188 −0.0000 | 4.40 | 22.065 | 38 |
| 237 | F 29 | −0.0057 −0.0002 −0.0192 | 0.75 | 3.793 | 37 |
| 238 | F 30 | −0.0200 −0.0001 0.0000 | 1.14 | 5.666 | 37 |
| 239 | F 30 | −0.0069 −0.0188 −0.0000 | 2.51 | 12.721 | 38 |
| 240 | F 30 | −0.0057 −0.0002 −0.0192 | 0.69 | 3.611 | 36 |
| 241 | F 31 | −0.0200 −0.0001 0.0000 | 2.33 | 11.476 | 36 |
| 242 | F 31 | −0.0069 −0.0188 −0.0000 | 3.26 | 15.404 | 38 |
| 243 | F 31 | −0.0057 −0.0002 −0.0192 | 5.22 | 26.289 | 37 |
| 244 | F 32 | −0.0200 −0.0001 0.0000 | 1.08 | 5.599 | 40 |
| 245 | F 32 | −0.0069 −0.0188 −0.0000 | 1.14 | 5.285 | 36 |
| 246 | F 32 | −0.0057 −0.0002 −0.0192 | 3.83 | 19.871 | 38 |
| 247 | F 33 | −0.0200 −0.0001 0.0000 | 1.76 | 9.182 | 35 |
| 248 | F 33 | −0.0069 −0.0188 −0.0000 | 7.92 | 40.340 | 35 |
| 249 | F 33 | −0.0057 −0.0002 −0.0192 | 1.78 | 9.603 | 37 |
| 250 | F 34 | −0.0200 −0.0001 0.0000 | 0.93 | 4.447 | 38 |
| 251 | F 34 | −0.0069 −0.0188 −0.0000 | 0.79 | 3.588 | 36 |
| 252 | F 34 | −0.0057 −0.0002 −0.0192 | 3.06 | 15.106 | 36 |
| 253 | F 35 | −0.0200 −0.0001 0.0000 | 1.68 | 8.556 | 37 |
| 254 | F 35 | −0.0069 −0.0188 −0.0000 | 1.68 | 8.657 | 37 |
| 255 | F 35 | −0.0057 −0.0002 −0.0192 | 0.98 | 5.210 | 37 |
| 256 | F 36 | −0.0200 −0.0001 0.0000 | 0.67 | 3.843 | 37 |
| 257 | F 36 | −0.0069 −0.0188 −0.0000 | 3.99 | 20.083 | 48 |
| 258 | F 36 | −0.0057 −0.0002 −0.0192 | 0.68 | 3.907 | 35 |
| 259 | F 37 | −0.0200 −0.0001 0.0000 | 1.26 | 5.849 | 39 |
| 260 | F 37 | −0.0069 −0.0188 −0.0000 | 1.06 | 4.607 | 36 |
| 261 | F 37 | −0.0057 −0.0002 −0.0192 | 1.85 | 8.833 | 35 |
| 262 | Na 38 | −0.0200 −0.0001 0.0000 | 0.77 | 3.885 | 38 |
| 263 | Na 38 | −0.0069 −0.0188 −0.0000 | 0.76 | 3.849 | 38 |
| 264 | Na 38 | −0.0057 −0.0002 −0.0192 | 0.54 | 3.032 | 37 |
| 265 | Na 39 | −0.0200 −0.0001 0.0000 | 0.73 | 4.623 | 39 |
| 266 | Na 39 | −0.0069 −0.0188 −0.0000 | 0.89 | 4.083 | 42 |
| 267 | Na 39 | −0.0057 −0.0002 −0.0192 | 0.35 | 2.086 | 38 |
| 268 | Na 40 | −0.0200 −0.0001 0.0000 | 0.52 | 3.178 | 45 |
| 269 | Na 40 | −0.0069 −0.0188 −0.0000 | 0.51 | 3.869 | 35 |
| 270 | Na 40 | −0.0057 −0.0002 −0.0192 | 0.49 | 2.374 | 38 |
| 271 | Na 41 | −0.0200 −0.0001 0.0000 | 0.98 | 4.309 | 36 |
| 272 | Na 41 | −0.0069 −0.0188 −0.0000 | 0.98 | 4.602 | 37 |
| 273 | Na 41 | −0.0057 −0.0002 −0.0192 | 0.86 | 4.748 | 37 |
| 274 | Si 42 | −0.0200 −0.0001 0.0000 | 7.22 | 36.355 | 34 |
| 275 | Si 42 | −0.0069 −0.0188 −0.0000 | 7.80 | 39.183 | 35 |
| 276 | Si 42 | −0.0057 −0.0002 −0.0192 | 7.84 | 39.165 | 37 |
| 277 | Mn 43 | −0.0200 −0.0001 0.0000 | 7.63 | 37.621 | 37 |
| 278 | Mn 43 | −0.0069 −0.0188 −0.0000 | 8.40 | 42.273 | 37 |
| 279 | Mn 43 | −0.0057 −0.0002 −0.0192 | 8.37 | 41.651 | 39 |
| 280 | Se 44 | −0.0200 −0.0001 0.0000 | 5.55 | 28.471 | 33 |
| 281 | Se 44 | −0.0069 −0.0188 −0.0000 | 6.20 | 31.116 | 38 |
| 282 | Se 44 | −0.0057 −0.0002 −0.0192 | 5.82 | 30.030 | 39 |
| 283 | Pt 45 | −0.0200 −0.0001 0.0000 | 9.82 | 48.964 | 38 |
| 284 | Pt 45 | −0.0069 −0.0188 −0.0000 | 10.99 | 55.067 | 34 |
| 285 | Pt 45 | −0.0057 −0.0002 −0.0192 | 11.37 | 56.666 | 39 |
| 286 | Pt 46 | −0.0200 −0.0001 0.0000 | 10.76 | 53.257 | 39 |
| 287 | Pt 46 | −0.0069 −0.0188 −0.0000 | 10.82 | 53.958 | 39 |
| 288 | Pt 46 | −0.0057 −0.0002 −0.0192 | 10.85 | 53.822 | 35 |
| 289 | Pb 47 | −0.0200 −0.0001 0.0000 | 0.74 | 4.238 | 35 |
| 290 | Pb 47 | −0.0069 −0.0188 −0.0000 | 1.26 | 6.662 | 37 |
| 291 | Pb 47 | −0.0057 −0.0002 −0.0192 | 1.00 | 4.851 | 37 |
| 292 | Pb 48 | −0.0200 −0.0001 0.0000 | 1.22 | 6.219 | 33 |
| 293 | Pb 48 | −0.0069 −0.0188 −0.0000 | 1.58 | 7.929 | 38 |
| 294 | Pb 48 | −0.0057 −0.0002 −0.0192 | 1.95 | 9.857 | 36 |
| 295 | Pb 49 | −0.0200 −0.0001 0.0000 | 1.32 | 6.991 | 37 |
| 296 | Pb 49 | −0.0069 −0.0188 −0.0000 | 0.96 | 5.331 | 38 |
| 297 | Pb 49 | −0.0057 −0.0002 −0.0192 | 1.32 | 6.710 | 35 |
| 298 | Pb 50 | −0.0200 −0.0001 0.0000 | 1.02 | 5.078 | 36 |
| 299 | Pb 50 | −0.0069 −0.0188 −0.0000 | 1.49 | 7.771 | 37 |
| 300 | Pb 50 | −0.0057 −0.0002 −0.0192 | 1.26 | 6.157 | 35 |

## The run that the report quotes

```
DAV:  27    -0.609822817226E+03   -0.65755E-05   -0.40708E-04 15016   0.240E-01    0.338E-01
DAV:  28    -0.609822642392E+03    0.17483E-03   -0.49021E-04 12720   0.258E-01    0.202E-01
DAV:  29    -0.609822636046E+03    0.63458E-05   -0.22969E-04 14576   0.750E-02    0.136E-01
DAV:  30    -0.609822626068E+03    0.99777E-05   -0.32458E-05 13856   0.721E-02    0.602E-02
DAV:  31    -0.609822614711E+03    0.11357E-04   -0.67979E-05 13704   0.832E-02    0.319E-02
DAV:  32    -0.609822620489E+03   -0.57775E-05   -0.25659E-05 13312   0.350E-02    0.474E-02
DAV:  33    -0.609822621307E+03   -0.81836E-06   -0.46080E-06  7560   0.143E-02
   1 F= -.60982262E+03 E0= -.60982262E+03  d E =-.125548E-54  mag=     2.9994
```

```
  FREE ENERGIE OF THE ION-ELECTRON SYSTEM (eV)
  ---------------------------------------------------
  free  energy   TOTEN  =      -609.82262131 eV

  energy  without entropy=     -609.82262131  energy(sigma->0) =     -609.82262131
 POSITION                                       TOTAL-FORCE (eV/Angst)
 -----------------------------------------------------------------------------------
      9.56562      4.41489      9.44866        -0.003182      0.003361     -0.013353
     11.00120      8.80755      8.39951        -0.051219      0.081550      0.206320
      6.78125      3.48246      3.52126         0.001967     -0.006632     -0.000223
      3.23268      1.36228      1.54049        -0.031464      0.099391      0.218821
      7.68770      5.68804      5.95914        -0.000480     -0.007056     -0.008931
      8.62831      4.25526      8.50965         0.003089     -0.003929      0.006972
      9.03890      7.89052      4.54584         0.004082      0.002416     -0.010746
     10.66542      3.80038      9.05267         0.002099     -0.001849      0.006212
      4.79367      8.71710      3.39317         0.006237      0.004640     -0.003730
      9.35105      1.63037      5.59831        -0.005497      0.005589     -0.007558
      4.35702      6.11899      1.27046         0.005990      0.003785      0.004839
      5.36965      0.52788      6.54840        -0.011780     -0.001739     -0.008578
      3.45265      4.08612      0.43673         0.001374     -0.000685     -0.001890
      3.70466      3.97945      2.82876         0.001607     -0.013662      0.002392
      6.90496      6.87932      8.17856        -0.003608      0.006813      0.003525
     11.11179      5.86704      7.01178        -0.000968     -0.004048     -0.001600
      8.07143      1.17854      1.08199        -0.002884      0.006537      0.008170
      5.60495      4.96606      5.09461         0.002003     -0.001054     -0.003470
      5.55985      1.11084      0.49943         0.143500      0.074119      0.124466
      8.53985      8.88438      9.33781         0.124638      0.067080      0.110373
      8.86922      4.28444      4.43239         0.001120     -0.004948     -0.005245
     11.14386      6.59982      4.01463         0.000584      0.008426     -0.001676
      7.16303      3.39093      5.88222         0.005543      0.003674     -0.006796
      6.54787      1.96616      8.64132         0.041050     -0.141923      0.195867
     10.13578      8.10299      2.26192         0.001269      0.001446      0.000813
      3.00542      1.01281      7.92721        -0.000233     -0.002475     -0.005158
      7.54191      8.18157      1.26425         0.041187     -0.159017      0.201031
      7.24548      5.83367      3.58449        -0.000925     -0.001898     -0.003137
      3.99300      2.94884      6.30514         0.002163      0.001102     -0.000904
      6.84062      0.80034      3.83879         0.002176      0.004187     -0.006046
      6.23772      3.77708      0.71652        -0.000500      0.004070      0.007514
     11.15368      8.53941      5.69105        -0.001712      0.001371     -0.017081
      9.79177      5.71097      9.61113        -0.003681      0.001650     -0.003466
      3.96945      1.12034      4.15680         0.002946      0.003166     -0.013462
      8.94540      4.05067      1.57713        -0.003948     -0.005534     -0.001223
      6.64387      8.47037      5.84587        -0.005838     -0.004490     -0.005177
      9.63674      6.05178      0.12262         0.004662      0.004906      0.008518
      5.24148      2.16354      2.57786         0.010737      0.014475      0.014247
      7.45075      1.33115      6.66529        -0.013919     -0.000107      0.018755
      6.98208      8.01318      3.50103        -0.004586     -0.013247      0.016544
      3.37766      4.65886      5.05679         0.002916      0.003872      0.003195
      7.22801      4.61440      4.69918        -0.003440      0.001221      0.019747
     10.70316      8.31790      3.96129         0.005909     -0.009410      0.025302
      2.83991      5.19979      1.61870        -0.006856      0.009262     -0.012425
      3.86297      0.34986      0.01976        -0.292737     -0.029028     -1.099351
      3.55947      1.06375      6.06795         0.016286     -0.004375      0.021173
      9.09819      7.38945      7.08257         0.008011      0.021646      0.024886
      8.95154      2.00691      2.96733        -0.023997      0.009229      0.025299
      5.57648      5.03669      7.66331        -0.001816     -0.009170     -0.001245
      6.13492      8.74964      9.79484         0.032125     -0.022709     -0.032509
 -----------------------------------------------------------------------------------
    total drift:                               -0.014281     -0.007651      0.005032
```

## Frequencies at the wave vectors that the supercell holds, in THz

Further known sources of error: the phonons' missing dipole–dipole term.
